# A search for the first reaction for S3: Na4Li4In5Cu5P6

Its self-consistent runs, the preliminary ones and those for corrections included. Energies and band edges depend on the cutoff and k-points, and different programs and functionals share no zero
| Program | Functional | Cutoff (eV) | Cell | Å³/atom | k-points | Energy (eV) | Pressure (GPa) | Largest force (eV/Å) |
| --- | --- | --- | --- | --- | --- | --- | --- | --- |
| VASP | r2scan+rvv10 (spin) | 500 | Cu4In2 | 14.629 | 8 | −87.20751 |  | 0.0000 |
| VASP | r2scan+rvv10 | 600 | Cu4In2 | 14.437 | 10 | −87.00006 | −0.162 | 0.0000 |
| VASP | r2scan+rvv10 (spin) | 500 | Cu4In2 | 14.437 | 20 | −86.89046 |  | 0.0000 |
| VASP | r2scan+rvv10 | 500 | Cu4In2 | 14.437 | 20 | −86.89046 |  | 0.0000 |
| VASP | r2scan+rvv10 | 600 | Cu4In2 | 14.437 | 29 | −86.88613 | −0.114 | 0.0000 |
| VASP | r2scan+rvv10 (spin) | 500 | In1P1 | 25.702 | 10 | −31.77505 |  | 0.0000 |
| VASP | r2scan+rvv10 | 600 | In1P1 | 25.498 | 10 | −31.77584 | −0.016 | 0.0000 |
| VASP | r2scan+rvv10 | 600 | In1P1 | 25.498 | 20 | −31.80353 | −0.022 | 0.0000 |
| VASP | r2scan+rvv10 (spin) | 500 | Na1Cu2P2 | 14.869 | 12 | −43.94650 |  | 0.0308 |
| VASP | r2scan+rvv10 | 600 | Na1Cu2P2 | 14.674 | 21 | −44.04420 | 0.034 | 0.0238 |
| VASP | r2scan+rvv10 (spin) | 500 | Na1Cu2P2 | 14.674 | 48 | −44.00788 |  | 0.0547 |
| VASP | r2scan+rvv10 | 500 | Na1Cu2P2 | 14.674 | 48 | −44.00788 |  | 0.0544 |
| VASP | r2scan+rvv10 | 600 | Na1Cu2P2 | 14.674 | 66 | −44.00413 | 0.060 | 0.0382 |
| VASP | r2scan+rvv10 (spin) | 500 | In2Li6P4 | 18.041 | 6 | −112.70128 |  | 0.0139 |
| VASP | r2scan+rvv10 | 600 | In2Li6P4 | 17.920 | 5 | −112.56325 | 0.021 | 0.0025 |
| VASP | r2scan+rvv10 | 600 | In2Li6P4 | 17.920 | 18 | −112.73897 | −0.184 | 0.0499 |
| VASP | r2scan+rvv10 (spin) | 500 | Na8Li4In4P8 | 20.996 | 6 | −217.02266 |  | 0.0739 |
| VASP | r2scan+rvv10 | 600 | Na8Li4In4P8 | 20.670 | 5 | −216.82774 | −0.002 | 0.0104 |
| VASP | r2scan+rvv10 | 600 | Na8Li4In4P8 | 20.670 | 14 | −217.11975 | −0.033 | 0.0659 |
| VASP | r2scan+rvv10 | 600 | O1H2 | 650.000 | 1 | −15.06425 | −0.002 | 0.0013 |
| VASP | r2scan+rvv10 | 600 | O1H2 | 650.000 | 1 | −15.06427 | −0.002 | 0.0012 |
| VASP | r2scan+rvv10 (spin) | 500 | H24O12 | 7.553 | 6 | −189.25167 |  | 0.1471 |
| VASP | r2scan+rvv10 | 600 | H24O12 | 7.623 | 6 | −189.36414 | 0.038 | 0.0126 |
| VASP | r2scan+rvv10 | 600 | H24O12 | 7.623 | 16 | −189.36403 | −0.232 | 0.0127 |
| VASP | r2scan+rvv10 (spin) | 500 | H24O12 | 7.799 | 6 | −189.14530 |  | 0.1302 |
| VASP | r2scan+rvv10 | 600 | H24O12 | 7.701 | 6 | −189.29033 | 0.054 | 0.0072 |
| VASP | r2scan+rvv10 | 600 | H24O12 | 7.701 | 18 | −189.29000 | −0.189 | 0.0077 |
| VASP | r2scan+rvv10 (spin) | 500 | H8O4 | 6.227 | 12 | −63.04217 |  | 0.1829 |
| VASP | r2scan+rvv10 | 600 | H8O4 | 6.065 | 12 | −63.09342 | 0.128 | 0.0228 |
| VASP | r2scan+rvv10 | 600 | H8O4 | 6.065 | 40 | −63.09322 | −0.156 | 0.0229 |
| VASP | r2scan+rvv10 (spin) | 500 | Li6P2O8 | 9.560 | 12 | −130.10770 |  | 0.0732 |
| VASP | r2scan+rvv10 | 600 | Li6P2O8 | 9.485 | 10 | −130.15363 | 0.030 | 0.0209 |
| VASP | r2scan+rvv10 | 600 | Li6P2O8 | 9.485 | 36 | −130.15378 | 0.026 | 0.0209 |
| VASP | r2scan+rvv10 (spin) | 500 | Na2In2P2H2 | 20.122 | 10 | −78.35538 |  | 0.1034 |
| VASP | r2scan+rvv10 | 600 | Na2In2P2H2 | 19.589 | 8 | −78.28268 | −0.011 | 0.0117 |
| VASP | r2scan+rvv10 | 600 | Na2In2P2H2 | 19.589 | 20 | −78.41275 | −0.097 | 0.0064 |
| VASP | r2scan+rvv10 (spin) | 500 | Na8Cu4H12 | 12.028 | 8 | −114.86083 |  | 0.0746 |
| VASP | r2scan+rvv10 | 600 | Na8Cu4H12 | 11.563 | 7 | −114.88650 | 0.126 | 0.0179 |
| VASP | r2scan+rvv10 | 600 | Na8Cu4H12 | 11.563 | 23 | −114.94328 | 0.075 | 0.0255 |
